# Local structure and the atoms' vibrations: CaAlSClO, polymorph S1

The nominal charges in CaAlSClO are Ca +2, Al +3, S -2, Cl -1 and O -2.

Local structure and the atoms' vibrations of polymorph S1: near contacts, from the learned potential's harmonic phonons
| Pair | Contacts in the primitive cell | Mean length (Å) | Static variance (Å²) | Thermal σ² at 20 K (Å²) | At 300 K | Range of lengths (Å) | Range of σ² at 300 K |
| --- | --- | --- | --- | --- | --- | --- | --- |
| Al–O | 10 | 1.768 | 0.0005 | 0.0023 | 0.0026 | 1.735 to 1.797 | 0.0023 to 0.0028 |
| Ca–O | 2 | 2.383 | 0.0000 | 0.0045 | 0.0084 | 2.383 to 2.383 | 0.0084 to 0.0084 |
| Al–S | 6 | 2.224 | 0.0000 | 0.0025 | 0.0032 | 2.218 to 2.228 | 0.0032 to 0.0033 |
| Ca–S | 10 | 2.820 | 0.0051 | 0.0039 | 0.0086 | 2.735 to 2.943 | 0.0063 to 0.0123 |
| Ca–Cl | 12 | 2.754 | 0.0008 | 0.0042 | 0.0094 | 2.696 to 2.779 | 0.0073 to 0.0108 |

The atoms' vibrations in S1, where β is the reduced partition function ratio for a nominal isotope one unit heavier than the element's mean mass
| Element | Kinetic energy at 300 K (meV) | Mean force constant (N/m) | 1000 ln β per mass unit at 300 K | At 600 K |
| --- | --- | --- | --- | --- |
| O | 58.73 | 303 | 45.39 | 12.88 |
| Al | 53.95 | 370 | 20.97 | 5.76 |
| S | 44.48 | 153 | 6.67 | 1.74 |
| Cl | 40.61 | 53 | 1.95 | 0.49 |
| Ca | 41.80 | 98 | 2.85 | 0.72 |

Limits and warnings
The motion is harmonic, so the peaks are symmetric. These values have no error bar of their own.
For Cl in S1 40% of the rms force isn't harmonic at 600 K, so that element's motion is rough from there.
No separate long-range electric term is added to the phonons, so the splitting of longitudinal from transverse optical modes is missing at Γ and rough near it.

Wall time and hardware
The phonons, the pair distributions and the neutron spectra together, in the learned potential, for S1 (20 atoms in the cell): 18 s on one H100 and 20 CPU cores, both shared with up to five other calculations.
